# More states and competing phases in DFT: YbTi6CoSbAuF36

DFT here is VASP in r²SCAN+rVV10.

CoF3, as DFT relaxed it:
C2/c; a 8.434, b 4.775, c 5.293, α 90.0, β 122.3, γ 90.0
Co 4d 0.250 0.750 0.000
F 8f 0.677 0.434 0.252
F 4e 0.000 0.391 0.250
Co has 6 F at 1.88–1.95 Å.

The relaxation of CoF3 on the coarser k-mesh, printed by the script:
step  energy/eV  volume/Å³  force/(eV/Å)  pressure/GPa  cycles
   1   -61.2068     81.765        0.7783        17.869      65
   2  -61.27577      83.41        0.7297        15.351      31
   3   -61.7754     86.731        0.3417         2.896       5
   4  -61.50448     86.731        0.0658         2.314      32
   5   -61.5168     88.476        0.1399         0.029      24
   6   -61.8233     89.438        0.3875         0.378      31
   7  -61.83283     90.291        0.2895          0.01      29
   8  -61.85339     90.528         0.189         0.185      21
   9  -61.86305      90.25        0.0622         0.055      22
  10  -61.86469     90.137        0.0048        -0.119      17

VASP's OSZICAR for CoF3, on the final 8×8×8 k-mesh:
       N       E                     dE             d eps       ncg     rms          rms(c)
DAV:   1     0.141967978835E+04    0.14197E+04   -0.48113E+04 58179   0.399E+03
DAV:   2     0.905791197713E+02   -0.13291E+04   -0.12508E+04 56028   0.147E+03
DAV:   3    -0.983376013631E+02   -0.18892E+03   -0.18514E+03 61116   0.553E+02
DAV:   4    -0.108355118060E+03   -0.10018E+02   -0.99144E+01 61110   0.121E+02
DAV:   5    -0.108612371578E+03   -0.25725E+00   -0.25469E+00 52587   0.178E+01
DAV:   6    -0.108662722452E+03   -0.50351E-01   -0.50266E-01 59670   0.886E+00    0.291E+01
DAV:   7    -0.647654076622E+02    0.43897E+02   -0.61217E+01 50364   0.228E+02    0.119E+01
DAV:   8    -0.615754335509E+02    0.31900E+01   -0.13916E+01 61200   0.145E+02    0.736E+00
DAV:   9    -0.617409813777E+02   -0.16555E+00   -0.12787E+00 58101   0.306E+01    0.603E+00
DAV:  10    -0.618201269993E+02   -0.79146E-01   -0.97927E-01 48807   0.351E+01    0.380E+00
DAV:  11    -0.618051964186E+02    0.14931E-01   -0.44989E-01 58932   0.267E+01    0.199E+00
DAV:  12    -0.618429560437E+02   -0.37760E-01   -0.18314E-01 55095   0.265E+01    0.118E+00
DAV:  13    -0.618466043915E+02   -0.36483E-02   -0.46148E-02 60417   0.117E+01    0.876E-01
DAV:  14    -0.618505319570E+02   -0.39276E-02   -0.97637E-03 60288   0.294E+00    0.813E-01
DAV:  15    -0.618600690472E+02   -0.95371E-02   -0.73124E-02 57807   0.124E+01    0.699E-01
DAV:  16    -0.618601482454E+02   -0.79198E-04   -0.50740E-02 60534   0.109E+01    0.375E-01
DAV:  17    -0.618612434984E+02   -0.10953E-02   -0.15385E-02 56343   0.506E+00    0.252E-01
DAV:  18    -0.618628511243E+02   -0.16076E-02   -0.49104E-03 60501   0.281E+00    0.169E-01
DAV:  19    -0.618636287022E+02   -0.77758E-03   -0.67636E-03 59754   0.254E+00    0.115E-01
DAV:  20    -0.618642157828E+02   -0.58708E-03   -0.41158E-03 60708   0.204E+00    0.117E-01
DAV:  21    -0.618644072420E+02   -0.19146E-03   -0.16157E-03 60225   0.167E+00    0.670E-02
DAV:  22    -0.618645610372E+02   -0.15380E-03   -0.30128E-03 58842   0.189E+00    0.456E-02
DAV:  23    -0.618646569474E+02   -0.95910E-04   -0.13068E-03 60228   0.116E+00    0.309E-02
DAV:  24    -0.618646977712E+02   -0.40824E-04   -0.11358E-04 56613   0.192E-01    0.232E-02
DAV:  25    -0.618647047647E+02   -0.69935E-05   -0.30002E-04 49677   0.563E-01    0.221E-02
DAV:  26    -0.618646984995E+02    0.62652E-05   -0.45168E-04 56886   0.681E-01    0.224E-02
DAV:  27    -0.618647189447E+02   -0.20445E-04   -0.92789E-05 42126   0.280E-01    0.175E-02
DAV:  28    -0.618647243669E+02   -0.54222E-05   -0.12177E-05 25962   0.141E-01    0.134E-02
DAV:  29    -0.618647174990E+02    0.68679E-05   -0.27116E-04 48588   0.552E-01    0.786E-03
DAV:  30    -0.618647261397E+02   -0.86406E-05   -0.20853E-05 36213   0.651E-02    0.361E-03
DAV:  31    -0.618647247545E+02    0.13851E-05   -0.10537E-05 21405   0.125E-01
   1 F= -.61864725E+02 E0= -.61864724E+02  d E =-.554529E-06  mag=     8.0000

SbF3, as DFT relaxed it:
Ama2; a 7.192, b 7.294, c 4.727, α 90.0, β 90.0, γ 90.0
Sb 4b 0.750 0.705 0.505
F 4b 0.750 0.962 0.644
F 8c 0.071 0.206 0.220
Sb has 3 F at 1.97–1.98 Å.

The relaxation of SbF3 on the coarser k-mesh, printed by the script:
step  energy/eV  volume/Å³  force/(eV/Å)  pressure/GPa  cycles
   1  -87.48813     128.56        0.1453        -1.034       9
   2  -87.49602    126.005        0.1312         -0.59      10
   3  -87.50083    123.741        0.0338         0.147      10
   4  -87.50148    123.984        0.0145         0.086       9

VASP's OSZICAR for SbF3, on the final 6×6×3 k-mesh:
       N       E                     dE             d eps       ncg     rms          rms(c)
DAV:   1    -0.874872299005E+02   -0.87487E+02   -0.18431E+00  4872   0.275E+01    0.127E+00
DAV:   2    -0.874993874570E+02   -0.12158E-01   -0.17588E-01  5032   0.471E+00    0.878E-01
DAV:   3    -0.875013657642E+02   -0.19783E-02   -0.17294E-02  5664   0.236E+00    0.319E-01
DAV:   4    -0.875016510014E+02   -0.28524E-03   -0.14476E-03  5664   0.535E-01    0.928E-02
DAV:   5    -0.875015978984E+02    0.53103E-04   -0.16131E-04  5736   0.211E-01    0.243E-02
DAV:   6    -0.875016003399E+02   -0.24415E-05   -0.46630E-06  2944   0.577E-02    0.124E-02
DAV:   7    -0.875015930411E+02    0.72988E-05   -0.55981E-06  2928   0.351E-02    0.277E-03
DAV:   8    -0.875015950935E+02   -0.20524E-05   -0.71228E-07  2040   0.275E-02
   1 F= -.87501595E+02 E0= -.87501595E+02  d E =-.273312E-26

CoSbAuF9, as DFT relaxed it:
P-1; a 6.543, b 7.452, c 8.635, α 67.7, β 87.9, γ 69.3
Co 2i 0.131 0.093 0.715
Sb 2i 0.864 0.412 0.275
Au 2i 0.379 0.945 0.113
F 2i 0.080 0.307 0.151
F 2i 0.195 0.842 0.642
F 2i 0.554 0.968 0.281
F 2i 0.091 0.285 0.464
F 2i 0.203 0.905 0.956
F 2i 0.935 0.661 0.207
F 2i 0.646 0.537 0.092
F 2i 0.664 0.521 0.406
F 2i 0.172 0.868 0.299
Co has 6 F at 1.90–2.10 Å; Sb has 6 F at 1.87–1.94 Å; Au has 3 F at 1.98–2.11 Å; Au–Au contacts of 2.54 Å.

The relaxation of CoSbAuF9 on the coarser k-mesh, printed by the script:
step   energy/eV  volume/Å³  force/(eV/Å)  pressure/GPa  cycles
   1  -277.32559    371.248        0.7222         2.104      38
   2  -277.34727    363.869        0.7086         2.365      20
   3  -277.49244    357.311        0.3088         0.533      20
   4   -277.5184    366.812        0.1035        -0.317      24
   5  -277.53478    362.078        0.0469          0.06      24
   6  -277.53569        362         0.018        -0.111      17

VASP's OSZICAR for CoSbAuF9, on the final 4×4×3 k-mesh:
       N       E                     dE             d eps       ncg     rms          rms(c)
DAV:   1     0.629107049216E+04    0.62911E+04   -0.99494E+04 29408   0.111E+04
DAV:   2     0.214995634284E+04   -0.41411E+04   -0.37324E+04 28672   0.250E+03
DAV:   3     0.267042458440E+03   -0.18829E+04   -0.17473E+04 29064   0.100E+03
DAV:   4    -0.243048600214E+03   -0.51009E+03   -0.48149E+03 29488   0.558E+02
DAV:   5    -0.356502875417E+03   -0.11345E+03   -0.11009E+03 29344   0.420E+02
DAV:   6    -0.387318394148E+03   -0.30816E+02   -0.30111E+02 29952   0.200E+02    0.804E+01
DAV:   7    -0.277989943793E+03    0.10933E+03   -0.18117E+02 28648   0.222E+02    0.538E+01
DAV:   8    -0.277232811451E+03    0.75713E+00   -0.71777E+01 29040   0.197E+02    0.408E+01
DAV:   9    -0.275511107659E+03    0.17217E+01   -0.23838E+01 29808   0.908E+01    0.222E+01
DAV:  10    -0.276814747603E+03   -0.13036E+01   -0.91155E+00 29232   0.424E+01    0.174E+01
DAV:  11    -0.277277217572E+03   -0.46247E+00   -0.26176E+00 29240   0.317E+01    0.109E+01
DAV:  12    -0.277480547405E+03   -0.20333E+00   -0.11593E+00 29696   0.217E+01    0.441E+00
DAV:  13    -0.277520846931E+03   -0.40300E-01   -0.29501E-01 29744   0.808E+00    0.339E+00
DAV:  14    -0.277525167959E+03   -0.43210E-02   -0.11367E-01 29928   0.741E+00    0.166E+00
DAV:  15    -0.277521400002E+03    0.37680E-02   -0.53006E-02 27824   0.480E+00    0.124E+00
DAV:  16    -0.277525920120E+03   -0.45201E-02   -0.18056E-02 29936   0.289E+00    0.446E-01
DAV:  17    -0.277526913404E+03   -0.99328E-03   -0.51054E-03 29496   0.148E+00    0.449E-01
DAV:  18    -0.277528607663E+03   -0.16943E-02   -0.31257E-03 29760   0.137E+00    0.323E-01
DAV:  19    -0.277530340530E+03   -0.17329E-02   -0.34082E-03 29424   0.160E+00    0.236E-01
DAV:  20    -0.277531136113E+03   -0.79558E-03   -0.21597E-03 27944   0.750E-01    0.188E-01
DAV:  21    -0.277531980458E+03   -0.84435E-03   -0.85436E-04 23464   0.670E-01    0.139E-01
DAV:  22    -0.277532859907E+03   -0.87945E-03   -0.11434E-03 25696   0.745E-01    0.123E-01
DAV:  23    -0.277533518569E+03   -0.65866E-03   -0.69387E-04 21720   0.645E-01    0.923E-02
DAV:  24    -0.277534207366E+03   -0.68880E-03   -0.12358E-03 25824   0.894E-01    0.818E-02
DAV:  25    -0.277534672929E+03   -0.46556E-03   -0.11072E-03 24256   0.764E-01    0.625E-02
DAV:  26    -0.277534987302E+03   -0.31437E-03   -0.77713E-04 23392   0.686E-01    0.505E-02
DAV:  27    -0.277535153396E+03   -0.16609E-03   -0.52846E-04 21560   0.546E-01    0.437E-02
DAV:  28    -0.277535256737E+03   -0.10334E-03   -0.23318E-04 20464   0.317E-01    0.355E-02
DAV:  29    -0.277535290528E+03   -0.33791E-04   -0.72774E-05 17824   0.134E-01    0.295E-02
DAV:  30    -0.277535318605E+03   -0.28077E-04   -0.39583E-05 14328   0.142E-01    0.204E-02
DAV:  31    -0.277535344646E+03   -0.26041E-04   -0.75731E-05 15952   0.197E-01    0.135E-02
DAV:  32    -0.277535369569E+03   -0.24924E-04   -0.58844E-05 16336   0.148E-01    0.826E-03
DAV:  33    -0.277535380497E+03   -0.10928E-04   -0.30663E-05 14840   0.915E-02    0.692E-03
DAV:  34    -0.277535383621E+03   -0.31241E-05   -0.16220E-05 13880   0.625E-02
   1 F= -.27753538E+03 E0= -.27753538E+03  d E =-.732705E-40  mag=     6.0000

YbTi3F15, as DFT relaxed it:
P1; a 7.759, b 7.880, c 8.954, α 112.3, β 91.1, γ 102.8
Yb 0.983 0.704 0.083
Yb 0.428 0.499 0.518
Ti 0.035 0.241 0.137
Ti 0.481 0.723 0.990
Ti 0.767 0.961 0.504
Ti 0.936 0.507 0.653
Ti 0.519 0.362 0.064
Ti 0.358 0.973 0.509
F 0.551 0.959 0.373
F 0.073 0.001 0.114
F 0.728 0.767 0.006
F 0.858 0.221 0.539
F 0.477 0.956 0.100
F 0.840 0.215 0.231
F 0.271 0.039 0.694
F 0.000 0.745 0.805
F 0.275 0.263 0.035
F 0.593 0.038 0.649
F 0.489 0.440 0.886
F 0.167 0.469 0.643
F 0.472 0.708 0.778
F 0.651 0.717 0.482
F 0.198 0.343 0.334
F 0.069 0.497 0.162
F 0.940 0.968 0.631
F 0.232 0.657 0.975
F 0.522 0.367 0.274
F 0.190 0.879 0.332
F 0.686 0.486 0.626
F 0.898 0.459 0.849
F 0.326 0.724 0.492
F 0.751 0.510 0.122
F 0.580 0.159 0.949
F 0.386 0.218 0.517
F 0.955 0.570 0.483
F 0.935 0.155 0.937
F 0.858 0.873 0.310
F 0.469 0.629 0.160
Yb has 8 F at 2.16–2.45 Å; Ti has 6 F at 1.72–2.09 Å.

The relaxation of YbTi3F15 on the coarser k-mesh, printed by the script:
step   energy/eV  volume/Å³  force/(eV/Å)  pressure/GPa  cycles
   1  -386.00787    497.454        0.3972         1.124       5
   2  -386.00557    487.568        0.3858          2.25      37
   3  -386.05516    493.662         0.132        -0.208      22
   4  -386.03279    488.333        0.1987        -0.301      34
   5  -386.05038     487.23        0.1104         0.369       5
   6  -386.05338    493.662        0.1275        -0.052       5
   7  -386.03108    483.851        0.1376         1.046      28
   8  -386.06225    491.337        0.0681         0.255      21
   9  -386.05764    488.921        0.1255         0.472      37
  10  -386.06563    490.984        0.0365         0.174      43

VASP's OSZICAR for YbTi3F15, on the final 3×4×3 k-mesh:
       N       E                     dE             d eps       ncg     rms          rms(c)
DAV:   1    -0.386067461853E+03   -0.38607E+03   -0.15602E-04 24910   0.689E-02    0.621E-02
DAV:   2    -0.386067462931E+03   -0.10785E-05   -0.11856E-05 14550   0.363E-02    0.572E-02
DAV:   3    -0.386067462905E+03    0.26143E-07   -0.37049E-06 11400   0.298E-02    0.445E-02
DAV:   4    -0.386067462334E+03    0.57156E-06   -0.23227E-06 11050   0.514E-02    0.210E-02
DAV:   5    -0.386067462772E+03   -0.43796E-06   -0.30763E-06 10230   0.224E-02
   1 F= -.38606746E+03 E0= -.38606746E+03  d E =-.132964E-11  mag=     2.0000

Ti3AuF14, as DFT relaxed it:
P-1; a 5.244, b 8.551, c 12.471, α 103.8, β 93.3, γ 105.6
Ti 2i 0.878 0.995 0.246
Ti 2i 0.894 0.616 0.848
Ti 2i 0.735 0.615 0.359
Au 1d 0.500 0.000 0.000
Au 1f 0.500 0.000 0.500
F 2i 0.328 0.271 0.101
F 2i 0.816 0.243 0.051
F 2i 0.461 0.016 0.837
F 2i 0.362 0.511 0.284
F 2i 0.020 0.063 0.888
F 2i 0.840 0.486 0.230
F 2i 0.723 0.773 0.257
F 2i 0.199 0.550 0.090
F 2i 0.991 0.229 0.250
F 2i 0.386 0.233 0.539
F 2i 0.926 0.271 0.596
F 2i 0.180 0.013 0.326
F 2i 0.720 0.071 0.378
F 2i 0.294 0.538 0.568
Ti has 6 F at 1.74–2.07 Å; Au has 4 F at 2.07–2.20 Å.

The relaxation of Ti3AuF14 on the coarser k-mesh, printed by the script:
step   energy/eV  volume/Å³  force/(eV/Å)  pressure/GPa  cycles
   1  -381.93466    529.436        0.3312         1.162      23
   2  -381.93279    518.918        0.3383         1.734      13
   3  -381.98299    522.766         0.038         0.019      15
   4  -381.98749    521.116        0.0637        -0.046      15
   5  -381.99306    518.494        0.1049        -0.137      14
   6  -381.99539    518.168         0.055         0.046      12
   7  -381.99435      520.7        0.0782         0.031      14
   8  -381.99721    518.564        0.0175         0.019      14

VASP's OSZICAR for Ti3AuF14, on the final 5×3×2 k-mesh:
       N       E                     dE             d eps       ncg     rms          rms(c)
DAV:   1     0.791266539765E+04    0.79127E+04   -0.15265E+05 13872   0.203E+03
DAV:   2     0.109059150522E+04   -0.68221E+04   -0.64873E+04 15920   0.114E+03
DAV:   3    -0.345230620601E+03   -0.14358E+04   -0.13493E+04 24552   0.602E+02
DAV:   4    -0.557849792387E+03   -0.21262E+03   -0.20708E+03 24832   0.248E+02
DAV:   5    -0.582085826296E+03   -0.24236E+02   -0.23799E+02 24824   0.885E+01
DAV:   6    -0.585528025124E+03   -0.34422E+01   -0.33751E+01 24832   0.314E+01    0.466E+01
DAV:   7    -0.403136471825E+03    0.18239E+03   -0.45463E+01 22016   0.662E+01    0.342E+01
DAV:   8    -0.380378348885E+03    0.22758E+02   -0.11085E+02 23024   0.704E+01    0.251E+01
DAV:   9    -0.382005411726E+03   -0.16271E+01   -0.19515E+01 24024   0.406E+01    0.183E+01
DAV:  10    -0.382302851462E+03   -0.29744E+00   -0.43441E+00 23744   0.216E+01    0.957E+00
DAV:  11    -0.382096747075E+03    0.20610E+00   -0.23826E+00 23976   0.178E+01    0.321E+00
DAV:  12    -0.382022933718E+03    0.73813E-01   -0.40112E-01 23064   0.701E+00    0.143E+00
DAV:  13    -0.382002607179E+03    0.20327E-01   -0.14108E-01 24408   0.343E+00    0.891E-01
DAV:  14    -0.381996946296E+03    0.56609E-02   -0.17409E-02 24464   0.141E+00    0.511E-01
DAV:  15    -0.381997400776E+03   -0.45448E-03   -0.90171E-03 24304   0.676E-01    0.306E-01
DAV:  16    -0.381997587475E+03   -0.18670E-03   -0.11843E-03 22368   0.399E-01    0.192E-01
DAV:  17    -0.381997580878E+03    0.65969E-05   -0.19827E-03 23424   0.403E-01    0.684E-02
DAV:  18    -0.381997520031E+03    0.60846E-04   -0.31893E-04 20608   0.190E-01    0.267E-02
DAV:  19    -0.381997520444E+03   -0.41317E-06   -0.77771E-05 13720   0.605E-02
   1 F= -.38199752E+03 E0= -.38199752E+03  d E =-.977205E-37  mag=     2.0003

AuF2, as DFT relaxed it:
P41212; a 4.561, b 4.561, c 16.609, α 90.0, β 90.0, γ 90.0
Au 8b 0.531 0.315 0.063
F 8b 0.275 0.982 0.055
F 8b 0.802 0.652 0.075
Au has 3 F at 1.92–2.15 Å; Au–Au contacts of 2.51 Å.

The relaxation of AuF2 on the coarser k-mesh, printed by the script:
step   energy/eV  volume/Å³  force/(eV/Å)  pressure/GPa  cycles
   1  -465.01356    347.566         0.464          2.68       9
   2  -464.99185    340.657        0.4764         3.834      14
   3  -465.12366    346.954        0.0405         0.078      14
   4  -465.12103    345.472        0.0235         0.039      11

VASP's OSZICAR for AuF2, on the final 5×5×2 k-mesh:
       N       E                     dE             d eps       ncg     rms          rms(c)
DAV:   1    -0.465132651777E+03   -0.46513E+03   -0.58391E+00  6756   0.227E+01    0.152E+01
DAV:   2    -0.465117703651E+03    0.14948E-01   -0.34148E-01  7536   0.636E+00    0.825E+00
DAV:   3    -0.465122758349E+03   -0.50547E-02   -0.41201E-02  7526   0.195E+00    0.192E+00
DAV:   4    -0.465123425627E+03   -0.66728E-03   -0.35905E-03  7680   0.566E-01    0.195E-01
DAV:   5    -0.465123365128E+03    0.60499E-04   -0.82578E-04  7532   0.294E-01    0.912E-02
DAV:   6    -0.465123412805E+03   -0.47677E-04   -0.13912E-04  6192   0.123E-01    0.653E-02
DAV:   7    -0.465123413535E+03   -0.73019E-06   -0.14395E-05  2644   0.647E-02
   1 F= -.46512341E+03 E0= -.46512341E+03  d E =-.832873E-41

TiCoSbF11, as DFT relaxed it:
Pc; a 5.244, b 5.288, c 13.628, α 90.0, β 97.5, γ 90.0
Ti 2a 0.420 0.409 0.160
Co 2a 0.905 0.915 0.139
Sb 2a 0.040 0.764 0.404
F 2a 0.328 0.073 0.867
F 2a 0.998 0.951 0.991
F 2a 0.587 0.121 0.120
F 2a 0.263 0.406 0.009
F 2a 0.125 0.214 0.167
F 2a 0.549 0.393 0.283
F 2a 0.837 0.916 0.291
F 2a 0.221 0.702 0.161
F 2a 0.685 0.609 0.121
F 2a 0.074 0.525 0.828
F 2a 0.754 0.370 0.954
Ti has 6 F at 1.73–2.11 Å; Co has 6 F at 1.97–2.15 Å; Sb has 6 F at 1.86–1.95 Å.

The relaxation of TiCoSbF11 on the coarser k-mesh, printed by the script:
step   energy/eV  volume/Å³  force/(eV/Å)  pressure/GPa  cycles
   1  -249.98661    382.368        0.6295          1.81      42
   2  -250.00366    374.771        0.6359         2.278      31
   3  -250.07195     370.73        0.1229        -0.047      27
   4   -250.0837    377.467        0.2004        -0.562      29
   5  -250.09557    377.041        0.0328        -0.014      16
   6  -250.09918    375.394        0.0422         0.102      16
   7  -250.09955    374.746        0.0124         0.013       5
   8  -249.90536    374.746        0.1635         0.427      50
   9  -249.89531     382.29        0.1728        -0.836      26
  10  -249.92536    376.391        0.0615        -0.071      23
  11  -249.92508    375.218        0.0562         0.163      26
  12  -250.06958    376.391        0.2152         0.117       5
  13  -250.06259    368.912        0.2206         0.597      27
  14  -250.09293    376.039        0.0958        -0.532      14
  15  -250.09832    374.018        0.0523         0.166      21
  16  -250.09996    374.639        0.0131        -0.033      14

VASP's OSZICAR for TiCoSbF11, on the final 5×5×2 k-mesh:
       N       E                     dE             d eps       ncg     rms          rms(c)
DAV:   1     0.622709096178E+04    0.62271E+04   -0.10801E+05 21870   0.108E+04
DAV:   2     0.187386263941E+04   -0.43532E+04   -0.39652E+04 21435   0.235E+03
DAV:   3     0.151418212597E+03   -0.17224E+04   -0.16021E+04 22170   0.925E+02
DAV:   4    -0.275659508141E+03   -0.42708E+03   -0.40800E+03 22160   0.516E+02
DAV:   5    -0.358705546407E+03   -0.83046E+02   -0.80855E+02 22275   0.337E+02
DAV:   6    -0.379307224817E+03   -0.20602E+02   -0.20192E+02 22320   0.171E+02    0.575E+01
DAV:   7    -0.254722367240E+03    0.12458E+03   -0.12562E+02 21800   0.199E+02    0.389E+01
DAV:   8    -0.249846059165E+03    0.48763E+01   -0.33946E+01 22280   0.101E+02    0.286E+01
DAV:   9    -0.248926613951E+03    0.91945E+00   -0.23688E+01 22070   0.980E+01    0.173E+01
DAV:  10    -0.249586087329E+03   -0.65947E+00   -0.74576E+00 21850   0.309E+01    0.157E+01
DAV:  11    -0.250191106242E+03   -0.60502E+00   -0.36762E+00 21630   0.396E+01    0.468E+00
DAV:  12    -0.249957189100E+03    0.23392E+00   -0.13573E+00 21560   0.298E+01    0.549E+00
DAV:  13    -0.250008477389E+03   -0.51288E-01   -0.38325E-01 22320   0.630E+00    0.335E+00
DAV:  14    -0.250018478920E+03   -0.10002E-01   -0.66159E-02 20610   0.430E+00    0.305E+00
DAV:  15    -0.250035914185E+03   -0.17435E-01   -0.83960E-02 22320   0.319E+00    0.210E+00
DAV:  16    -0.250047694151E+03   -0.11780E-01   -0.47023E-02 22300   0.226E+00    0.162E+00
DAV:  17    -0.250066179042E+03   -0.18485E-01   -0.16264E-01 22320   0.456E+00    0.115E+00
DAV:  18    -0.250080760099E+03   -0.14581E-01   -0.24405E-01 22250   0.512E+00    0.564E-01
DAV:  19    -0.250083088259E+03   -0.23282E-02   -0.22186E-02 22040   0.234E+00    0.536E-01
DAV:  20    -0.250088180157E+03   -0.50919E-02   -0.45096E-02 21880   0.240E+00    0.356E-01
DAV:  21    -0.250089358209E+03   -0.11781E-02   -0.48310E-03 22320   0.921E-01    0.405E-01
DAV:  22    -0.250091827426E+03   -0.24692E-02   -0.13542E-02 20340   0.113E+00    0.349E-01
DAV:  23    -0.250093625230E+03   -0.17978E-02   -0.87320E-02 21760   0.291E+00    0.272E-01
DAV:  24    -0.250096383080E+03   -0.27578E-02   -0.75268E-03 22160   0.996E-01    0.208E-01
DAV:  25    -0.250097116033E+03   -0.73295E-03   -0.89559E-03 18800   0.907E-01    0.160E-01
DAV:  26    -0.250097652497E+03   -0.53646E-03   -0.29059E-03 19280   0.498E-01    0.122E-01
DAV:  27    -0.250097719283E+03   -0.66786E-04   -0.12392E-03 14100   0.446E-01    0.107E-01
DAV:  28    -0.250097917092E+03   -0.19781E-03   -0.72680E-04 11640   0.250E-01    0.968E-02
DAV:  29    -0.250098205435E+03   -0.28834E-03   -0.29524E-03 13150   0.448E-01    0.938E-02
DAV:  30    -0.250098556528E+03   -0.35109E-03   -0.15194E-02 17530   0.105E+00    0.704E-02
DAV:  31    -0.250098763604E+03   -0.20708E-03   -0.37665E-03 17180   0.615E-01    0.877E-02
DAV:  32    -0.250099056769E+03   -0.29317E-03   -0.23747E-03 13150   0.442E-01    0.683E-02
DAV:  33    -0.250099276899E+03   -0.22013E-03   -0.61932E-03 15860   0.631E-01    0.507E-02
DAV:  34    -0.250099485668E+03   -0.20877E-03   -0.10445E-03 13830   0.258E-01    0.308E-02
DAV:  35    -0.250099532841E+03   -0.47173E-04   -0.47566E-03 13900   0.514E-01    0.286E-02
DAV:  36    -0.250099623401E+03   -0.90560E-04   -0.41948E-04 13770   0.225E-01    0.253E-02
DAV:  37    -0.250099652685E+03   -0.29284E-04   -0.88042E-04 11700   0.276E-01    0.149E-02
DAV:  38    -0.250099679710E+03   -0.27025E-04   -0.65098E-05 11970   0.805E-02    0.758E-03
DAV:  39    -0.250099678223E+03    0.14868E-05   -0.33792E-05  7450   0.777E-02
   1 F= -.25009968E+03 E0= -.25009968E+03  d E =-.270277E-65  mag=     5.9997

CoSbF7, as DFT relaxed it:
Imma; a 7.334, b 11.363, c 6.412, α 90.0, β 90.0, γ 90.0
Co 4d 0.250 0.250 0.750
Sb 4a 0.500 0.000 0.500
F 16j 0.315 0.118 0.532
F 4e 0.500 0.250 0.835
F 8h 0.500 0.026 0.213
Co has 6 F at 1.91–2.10 Å; Sb has 6 F at 1.86–1.92 Å.

The relaxation of CoSbF7 on the coarser k-mesh, printed by the script:
step   energy/eV  volume/Å³  force/(eV/Å)  pressure/GPa  cycles
   1  -160.17262    273.982        0.6503         1.445      20
   2  -160.19358    268.531        0.6496         1.757      16
   3  -160.27448    262.358        0.2927         0.842      15
   4  -160.30521    263.767        0.1561         0.353      15
   5  -160.30701    262.164        0.0235        -0.106      17
   6   -160.3089    262.825        0.0057         0.049      15
   7  -160.73955    262.825        0.2551         0.924       5
   8   -160.3089    262.825        0.0055         0.058      19
   9   -160.3024    268.109        0.0435        -0.386      18
  10  -160.30903    263.768        0.0025        -0.055      18
  11  -160.74114    263.768        0.2527         0.835       5
  12  -160.75573     269.07        0.2423         0.388      21
  13  -160.79739    267.667         0.015         0.108      25
  14  -160.79982    266.888        0.0372         0.071      15
  15  -160.79978    267.174         0.002        -0.019      11

VASP's OSZICAR for CoSbF7, on the final 4×4×4 k-mesh:
       N       E                     dE             d eps       ncg     rms          rms(c)
DAV:   1    -0.160799792169E+03   -0.16080E+03   -0.36214E-04 11115   0.142E-01    0.296E-02
DAV:   2    -0.160799795679E+03   -0.35108E-05   -0.91741E-06  8580   0.220E-02    0.295E-02
DAV:   3    -0.160799786976E+03    0.87030E-05   -0.21295E-06  6405   0.448E-02    0.404E-03
DAV:   4    -0.160799791058E+03   -0.40814E-05   -0.46693E-07  5880   0.233E-02    0.829E-03
DAV:   5    -0.160799789846E+03    0.12118E-05   -0.51569E-07  5670   0.135E-02
   1 F= -.16079979E+03 E0= -.16079979E+03  d E =-.228612E-19  mag=     6.0000

Further known sources of error: forms, sites, paths or phases that the search missed; an incomplete relaxation; the choice of spin order or orbital filling.
